# A pull to the peak of the stress for S3: Ba3Ta4Ga13

Its self-consistent runs, the preliminary ones and those for corrections included. Energies and band edges depend on the cutoff and k-points, and different programs and functionals share no zero
| Program | Functional | Cutoff (eV) | Cell | Å³/atom | k-points | Energy (eV) | Pressure (GPa) | Largest force (eV/Å) |
| --- | --- | --- | --- | --- | --- | --- | --- | --- |
| Our DFT code | r2scan+rvv10 | 500 | Ba6Ta8Ga26 | 21.443 | 24 | −213836.16536 | −0.001 | 0.0047 |
| Our DFT code | r2scan+rvv10 | 500 | Ba6Ta8Ga26 | 21.443 | 36 | −213836.18077 | −0.011 | 0.0274 |
| Our DFT code | r2scan+rvv10 | 500 | Ba6Ta8Ga26 | 21.537 | 31 | −213836.15629 | −0.165 | 0.0008 |
| Our DFT code | r2scan+rvv10 | 500 | Ba6Ta8Ga26 | 21.775 | 31 | −213836.12683 | −0.852 | 0.0021 |
| Our DFT code | r2scan+rvv10 | 500 | Ba6Ta8Ga26 | 21.727 | 31 | −213836.13234 | −0.840 | 0.0010 |
| Our DFT code | r2scan+rvv10 | 500 | Ba6Ta8Ga26 | 21.536 | 31 | −213836.13965 | −0.155 | 0.0009 |
| Our DFT code | r2scan+rvv10 | 500 | Ba6Ta8Ga26 | 21.548 | 31 | −213836.15807 | −0.228 | 0.0007 |
| Our DFT code | r2scan+rvv10 | 500 | Ba6Ta8Ga26 | 21.546 | 31 | −213836.15807 | −0.223 | 0.0008 |
| Our DFT code | r2scan+rvv10 | 500 | Ba6Ta8Ga26 | 21.844 | 31 | −213835.92047 | −0.773 | 0.0012 |
| Our DFT code | r2scan+rvv10 | 500 | Ba6Ta8Ga26 | 21.846 | 31 | −213835.92246 | −0.768 | 0.0018 |
| Our DFT code | r2scan+rvv10 | 500 | Ba6Ta8Ga26 | 21.842 | 31 | −213835.92250 | −0.755 | 0.0006 |
| Our DFT code | r2scan+rvv10 | 500 | Ba6Ta8Ga26 | 22.206 | 31 | −213835.25521 | −1.195 | 0.0016 |
| Our DFT code | r2scan+rvv10 | 500 | Ba6Ta8Ga26 | 22.249 | 31 | −213835.26000 | −1.261 | 0.0005 |
| Our DFT code | r2scan+rvv10 | 500 | Ba6Ta8Ga26 | 22.261 | 31 | −213835.26032 | −1.287 | 0.0016 |
| Our DFT code | r2scan+rvv10 | 500 | Ba6Ta8Ga26 | 22.651 | 31 | −213834.45439 | −1.495 | 0.0021 |
| Our DFT code | r2scan+rvv10 | 500 | Ba6Ta8Ga26 | 22.625 | 31 | −213834.47477 | −1.440 | 0.0085 |
| Our DFT code | r2scan+rvv10 | 500 | Ba6Ta8Ga26 | 22.595 | 31 | −213834.47705 | −1.373 | 0.0081 |
| Our DFT code | r2scan+rvv10 | 500 | Ba6Ta8Ga26 | 22.890 | 31 | −213833.60752 | −1.772 | 0.0054 |
| Our DFT code | r2scan+rvv10 | 500 | Ba6Ta8Ga26 | 22.792 | 31 | −213833.63168 | −1.633 | 0.0025 |
| Our DFT code | r2scan+rvv10 | 500 | Ba6Ta8Ga26 | 22.660 | 31 | −213833.63985 | −1.473 | 0.0090 |
| Our DFT code | r2scan+rvv10 | 500 | Ba6Ta8Ga26 | 22.597 | 31 | −213833.64200 | −1.421 | 0.0038 |
| Our DFT code | r2scan+rvv10 | 500 | Ba6Ta8Ga26 | 22.565 | 31 | −213833.64278 | −1.403 | 0.0085 |
| Our DFT code | r2scan+rvv10 | 500 | Ba6Ta8Ga26 | 22.474 | 31 | −213833.06445 | −1.501 | 0.0071 |
| Our DFT code | r2scan+rvv10 | 500 | Ba6Ta8Ga26 | 22.490 | 31 | −213833.06742 | −1.436 | 0.0061 |
| Our DFT code | r2scan+rvv10 | 500 | Ba6Ta8Ga26 | 22.211 | 31 | −213833.06952 | −0.842 | 0.0061 |
| Our DFT code | r2scan+rvv10 | 500 | Ba6Ta8Ga26 | 22.347 | 31 | −213833.07841 | −1.153 | 0.0051 |
| Our DFT code | r2scan+rvv10 | 500 | Ba6Ta8Ga26 | 22.588 | 31 | −213834.05528 | −1.355 | 0.0080 |
| Our DFT code | r2scan+rvv10 | 500 | Ba6Ta8Ga26 | 22.617 | 31 | −213834.05663 | −1.391 | 0.0079 |
| Our DFT code | r2scan+rvv10 | 500 | Ba6Ta8Ga26 | 22.657 | 31 | −213834.05745 | −1.427 | 0.0022 |
| Our DFT code | r2scan+rvv10 | 500 | Ba6Ta8Ga26 | 22.463 | 31 | −213833.34911 | −1.278 | 0.0096 |
| Our DFT code | r2scan+rvv10 | 500 | Ba6Ta8Ga26 | 22.093 | 31 | −213833.36163 | −0.799 | 0.0060 |
| Our DFT code | r2scan+rvv10 | 500 | Ba6Ta8Ga26 | 22.294 | 31 | −213833.37440 | −1.106 | 0.0068 |
| Our DFT code | r2scan+rvv10 | 500 | Ba6Ta8Ga26 | 22.230 | 31 | −213833.37805 | −1.000 | 0.0031 |
| Our DFT code | r2scan+rvv10 | 500 | Ba6Ta8Ga26 | 22.215 | 31 | −213833.37808 | −0.948 | 0.0099 |
| Our DFT code | r2scan+rvv10 | 500 | Ba6Ta8Ga26 | 22.222 | 31 | −213833.37812 | −0.972 | 0.0046 |
| Our DFT code | r2scan+rvv10 | 500 | Ba6Ta8Ga26 | 22.628 | 31 | −213834.26938 | −1.393 | 0.0066 |
